# Charges and bonding: CsRbZn3AuH9, polymorph S36

Calculated with VASP (r²SCAN+rVV10, r²SCAN and HSE06).

The nominal charges in CsRbZn3AuH9 are Cs +1, Rb +1, Zn +2, Au +1 and H -1.

Charges and bonding of CsRbZn3AuH9 in polymorph S36
Structure: S36 (P1), 60 atoms
Method: Bader basins of the density in r²SCAN with rVV10, by critic2

Bader charges (e) and basin volumes (Å³), as each element's mean (± is the change with lighter settings and to HSE06, and at least 0.01)
Cs: +0.81 ± 0.01, nominal charge +1, volume 38.4
Rb: +0.83 ± 0.01, nominal charge +1, volume 29.2
Zn: +0.55 ± 0.01, nominal charge +2, volume 16.3, sites from +0.49 to +0.58
H: -0.30 ± 0.01, nominal charge -1, volume 10.9, sites from -0.48 to 0.00
Au: -0.64 ± 0.02, nominal charge +1, volume 27.3
Nominal charges are assumed with the formula, for every polymorph alike, and need not be this structure's oxidation states

Hirshfeld charges (e), as each element's mean
Cs +0.29, Rb +0.31, Zn +0.10, H -0.10, Au +0.01

Least density on the line between neighbours (e/Å³), as a mean, with their mean distance and the ELF there
H–H: 1.81 at 0.75 Å, ELF 1.00
H–Au: 0.72 at 1.75 Å, ELF 0.45
Zn–H: 0.57 at 1.70 Å, ELF 0.42
Zn–Au: 0.34 at 2.64 Å, ELF 0.29
Zn–Zn: 0.30 at 2.50 Å, ELF 0.35
Cs–Au: 0.08 at 3.61 Å, ELF 0.05
Rb–Au: 0.07 at 3.47 Å, ELF 0.04
Cs–H: 0.06 at 3.09 Å, ELF 0.05

Range of the smooth density's electrostatic energy at the nuclei, among each element's sites (eV; not core levels: no exchange, correlation or one-centre terms)
Cs 0.19, Rb 0.05, Zn 0.24, H 3.39, Au 0.09

Wall time and hardware
Rough PBE steps, only to start the orbitals (for the charges), in VASP at 600 eV, 60 atoms of S36 (P1), 14 k-points, 225 bands: 353 s on 60 CPU cores (AMD EPYC)
r²SCAN+rVV10, self-consistent (for the charges), in VASP at 600 eV, 60 atoms of S36 (P1), 14 k-points, 225 bands: 1233 s on 60 CPU cores (AMD EPYC)
r²SCAN+rVV10, ELF of converged orbitals (for the charges), in VASP at 600 eV, 60 atoms of S36 (P1), 14 k-points, 225 bands: 16 s on 60 CPU cores (AMD EPYC)
Rough PBE steps, only to start the orbitals (for the charges' error bars; the 2 starts that it took to settle the electrons), in VASP at 500 eV, 60 atoms of S36 (P1), 8 k-points, 225 bands: 317 s on 60 CPU cores (Intel(R) Xeon(R) Processor)
r²SCAN, self-consistent (for the charges' error bars; the 2 passes that it took to settle the electrons), in VASP at 500 eV, 60 atoms of S36 (P1), 8 k-points, 225 bands: 768 s on 60 CPU cores (Intel(R) Xeon(R) Processor)
HSE06, self-consistent from converged r²SCAN orbitals (for the charges' error bars), in VASP at 500 eV, 60 atoms of S36 (P1), 8 k-points, 195 bands: 2600 s on 60 CPU cores (Intel(R) Xeon(R) Processor)
Bader basins in critic2, 60 atoms of S36 (P1), grid 180×180×192: 19.0 s with 16 CPU threads (AMD EPYC)
Hirshfeld charges in critic2, 60 atoms of S36 (P1), grid 180×180×192: 46.6 s with 16 CPU threads (AMD EPYC)
